# Charges and bonding: Cs8Sr2Mn2HgPb3Br24, polymorph S594

The nominal charges in Cs8Sr2Mn2HgPb3Br24 are Cs +1, Sr +2, Mn +2, Hg +2, Pb +2 and Br -1.

Charges and bonding of Cs8Sr2Mn2HgPb3Br24 in polymorph S594
Structure: S594 (P1), 40 atoms
Spins: collinear, with opposed sublattices, the lowest order found in this cell; U − J: Mn 1.7 eV, as calculated in VASP for this composition, chosen within the range tried to match HSE06's moment
Method: Bader basins of the density in r²SCAN+U with rVV10, by critic2

Bader charges (e) and basin volumes (Å³), as each element's mean (± is the change with lighter settings and to HSE06, and at least 0.01)
Cs: +0.86 ± 0.01, nominal charge +1, volume 41.3
Sr: +1.56 ± 0.01, nominal charge +2, volume 18.8
Mn: +1.36 ± 0.01, nominal charge +2, volume 12.6
Hg: +0.76 ± 0.03, nominal charge +2, volume 22.7
Pb: +1.20 ± 0.03, nominal charge +2, volume 24.6
Br: -0.71 ± 0.01, nominal charge -1, volume 41.4, sites from -0.80 to -0.53
Nominal charges are assumed with the formula, for every polymorph alike, and need not be this structure's oxidation states

Hirshfeld charges (e), as each element's mean
Cs +0.23, Sr +0.28, Mn +0.29, Hg +0.45, Pb +0.43, Br -0.20

Least density on the line between neighbours (e/Å³), as a mean, with their mean distance and the ELF there
Hg–Br: 0.31 at 2.80 Å, ELF 0.21
Mn–Br: 0.25 at 2.72 Å, ELF 0.23
Pb–Br: 0.23 at 2.98 Å, ELF 0.21
Sr–Br: 0.18 at 2.97 Å, ELF 0.10
Cs–Br: 0.05 at 3.86 Å, ELF 0.03
Cs–Hg: 0.02 at 4.57 Å, ELF 0.01

Range of the smooth density's electrostatic energy at the nuclei, among each element's sites (eV; not core levels: no exchange, correlation or one-centre terms)
Cs 0.16, Sr 0.23, Mn 0.06, Hg 0.00, Pb 0.24, Br 0.80

Moments of 0.1 μB or more, in spheres (radii Mn 1.17 Å; the spin outside is missed, so projected moments can be larger)
Mn +4.52, -4.52

Wall time and hardware
r²SCAN+rVV10+U, self-consistent (for the charges), in VASP at 600 eV, 40 atoms of S594 (P1), 8 k-points, 225 bands: 1492 s on 60 CPU cores (AMD EPYC)
r²SCAN+rVV10+U, ELF of converged orbitals (for the charges), in VASP at 600 eV, 40 atoms of S594 (P1), 8 k-points, 225 bands: 15 s on 60 CPU cores (AMD EPYC)
r²SCAN+U, self-consistent (for the charges' error bars), in VASP at 500 eV, 40 atoms of S594 (P1), 1 k-point, 225 bands: 707 s on 60 CPU cores (Intel(R) Xeon(R) Processor)
HSE06, self-consistent from converged r²SCAN+U orbitals (for the charges' error bars), in VASP at 500 eV, 40 atoms of S594 (P1), 1 k-point, 240 bands: 1150 s on 60 CPU cores (Intel(R) Xeon(R) Processor)
Bader basins in critic2, 40 atoms of S594 (P1), grid 200×216×216: 16.4 s with 16 CPU threads (AMD EPYC)
Hirshfeld charges in critic2, 40 atoms of S594 (P1), grid 200×216×216: 47.6 s with 16 CPU threads (AMD EPYC)
